# A search for the first reaction for F1-420: Fe5Ni4O2F14

Its self-consistent runs, the preliminary ones and those for corrections included. Energies and band edges depend on the cutoff and k-points, and different programs and functionals share no zero
| Program | Functional | Cutoff (eV) | Cell | Å³/atom | k-points | Energy (eV) | Pressure (GPa) | Largest force (eV/Å) |
| --- | --- | --- | --- | --- | --- | --- | --- | --- |
| VASP | r2scan+rvv10 (spin) | 500 | Ni2F4 | 11.013 | 15 | −49.57130 |  | 0.0220 |
| VASP | r2scan+rvv10 (spin) | 600 | Ni2F4 | 10.957 | 12 | −49.61196 | −0.006 | 0.0001 |
| VASP | r2scan+rvv10 | 500 | Ni2F4 | 10.957 | 15 | −46.24056 |  | 0.0101 |
| VASP | r2scan+rvv10 (spin) | 500 | Ni2F4 | 10.957 | 15 | −49.57290 |  | 0.0072 |
| VASP | r2scan+rvv10 (spin) | 500 | Ni2F4 | 10.957 | 15 | −49.63571 |  | 0.0224 |
| VASP | r2scan+rvv10 (spin) | 500 | Ni4F8 | 10.957 | 9 | −99.21310 |  | 0.0619 |
| VASP | r2scan+rvv10 (spin) | 500 | Ni4F8 | 10.957 | 14 | −99.18633 |  | 0.0463 |
| VASP | r2scan+rvv10 (spin) | 500 | Ni2F4 | 10.957 | 16 | −49.57235 |  | 0.0079 |
| VASP | r2scan+rvv10 (spin) | 500 | Ni4F8 | 10.957 | 9 | −99.22373 |  | 0.1367 |
| VASP | r2scan+rvv10 (spin) | 600 | Ni2F4 | 10.957 | 42 | −49.67565 | −0.358 | 0.0312 |
| VASP | r2scan+rvv10 (spin) | 500 | Fe1Ni3 | 10.813 | 10 | −52.76735 |  | 0.0000 |
| VASP | r2scan+rvv10 (spin) | 600 | Fe1Ni3 | 10.695 | 19 | −52.90986 | −0.017 | 0.0000 |
| VASP | r2scan+rvv10 | 500 | Fe1Ni3 | 10.695 | 35 | −50.69724 |  | 0.0000 |
| VASP | r2scan+rvv10 (spin) | 500 | Fe1Ni3 | 10.695 | 35 | −52.76640 |  | 0.0000 |
| VASP | r2scan+rvv10 (spin) | 500 | Fe2Ni6 | 10.695 | 20 | −104.38504 |  | 0.0000 |
| VASP | r2scan+rvv10 (spin) | 500 | Fe1Ni3 | 10.695 | 40 | −52.76760 |  | 0.0000 |
| VASP | r2scan+rvv10 (spin) | 500 | Fe2Ni6 | 10.695 | 56 | −104.63525 |  | 0.0000 |
| VASP | r2scan+rvv10 (spin) | 500 | Fe1Ni3 | 10.695 | 44 | −52.76498 |  | 0.0000 |
| VASP | r2scan+rvv10 (spin) | 500 | Fe2Ni6 | 10.695 | 58 | −104.51468 |  | 0.0000 |
| VASP | r2scan+rvv10 (spin) | 600 | Fe1Ni3 | 10.695 | 110 | −52.90647 | 0.406 | 0.0000 |
| VASP | r2scan+rvv10 (spin) | 500 | Fe6O8 | 10.751 | 4 | −159.30043 |  | 0.0158 |
| VASP | r2scan+rvv10 (spin) | 600 | Fe6O8 | 10.684 | 8 | −159.68650 | 0.069 | 0.0109 |
| VASP | r2scan+rvv10 | 500 | Fe6O8 | 10.684 | 10 | −150.12415 |  | 0.5139 |
| VASP | r2scan+rvv10 (spin) | 500 | Fe6O8 | 10.684 | 10 | −159.29487 |  | 0.0166 |
| VASP | r2scan+rvv10 (spin) | 500 | Fe6O8 | 10.684 | 18 | −159.90878 |  | 0.4779 |
| VASP | r2scan+rvv10 (spin) | 500 | Fe6O8 | 10.684 | 10 | −160.63191 |  | 0.5359 |
| VASP | r2scan+rvv10 (spin) | 600 | Fe6O8 | 10.320 | 8 | −161.19191 | 0.100 | 0.0014 |
| VASP | r2scan+rvv10 (spin) | 600 | Fe6O8 | 10.320 | 20 | −161.19171 | −0.115 | 0.0290 |
| VASP | r2scan+rvv10 (spin) | 500 | Fe2Ni2F8 | 11.499 | 14 | −105.44856 |  | 0.0595 |
| VASP | r2scan+rvv10 (spin) | 600 | Fe2Ni2F8 | 11.438 | 14 | −105.59670 | −0.056 | 0.0113 |
| VASP | r2scan+rvv10 (spin) | 600 | Fe2Ni2F8 | 11.438 | 64 | −105.59727 | −0.061 | 0.0113 |
| VASP | r2scan+rvv10 | 500 | Fe2Ni2F8 | 11.438 | 26 | −98.01654 |  | 0.8262 |
| VASP | r2scan+rvv10 (spin) | 500 | Fe2Ni2F8 | 11.438 | 26 | −105.46277 |  | 0.0082 |
| VASP | r2scan+rvv10 (spin) | 500 | Fe2Ni2F8 | 11.438 | 26 | −105.51899 |  | 0.0565 |
| VASP | r2scan+rvv10 (spin) | 500 | Fe2Ni2F8 | 11.438 | 26 | −105.51488 |  | 0.0550 |
| VASP | r2scan+rvv10 (spin) | 500 | Fe2Ni2F8 | 11.438 | 26 | −105.58769 |  | 0.0479 |
| VASP | r2scan+rvv10 (spin) | 500 | Fe4Ni4F16 | 11.438 | 16 | −211.11158 |  | 0.0578 |
| VASP | r2scan+rvv10 (spin) | 500 | Fe2Ni2F8 | 11.438 | 26 | −105.46344 |  | 0.0078 |
| VASP | r2scan+rvv10 (spin) | 500 | Fe4Ni4F16 | 11.438 | 16 | −211.10884 |  | 0.0614 |
| VASP | r2scan+rvv10 (spin) | 600 | Fe2Ni2F8 | 11.438 | 53 | −105.72242 | −0.597 | 0.0617 |
| VASP | r2scan+rvv10 (spin) | 500 | Ni2F4 | 11.015 | 20 | −49.57163 |  | 0.0082 |
| VASP | r2scan+rvv10 (spin) | 600 | Ni2F4 | 10.912 | 16 | −49.61240 | 0.126 | 0.0004 |
| VASP | r2scan+rvv10 | 500 | Ni2F4 | 10.912 | 20 | −46.23547 |  | 0.0674 |
| VASP | r2scan+rvv10 (spin) | 500 | Ni2F4 | 10.912 | 20 | −49.57325 |  | 0.0028 |
| VASP | r2scan+rvv10 (spin) | 500 | Ni2F4 | 10.912 | 20 | −49.63451 |  | 0.0290 |
| VASP | r2scan+rvv10 (spin) | 500 | Ni4F8 | 10.912 | 12 | −99.21899 |  | 0.1341 |
| VASP | r2scan+rvv10 (spin) | 500 | Ni2F4 | 10.912 | 23 | −49.57471 |  | 0.0031 |
| VASP | r2scan+rvv10 (spin) | 500 | Ni4F8 | 10.912 | 16 | −99.21708 |  | 0.0487 |
| VASP | r2scan+rvv10 (spin) | 500 | Ni4F8 | 10.912 | 12 | −99.21323 |  | 0.0605 |
| VASP | r2scan+rvv10 (spin) | 500 | Ni4F8 | 10.912 | 15 | −99.22001 |  | 0.0397 |
| VASP | r2scan+rvv10 (spin) | 600 | Ni2F4 | 10.912 | 63 | −49.67395 | −0.353 | 0.0316 |
| VASP | r2scan+rvv10 (spin) | 500 | Ni8Fe1 | 10.623 | 11 | −114.53547 |  | 0.0339 |
| VASP | r2scan+rvv10 (spin) | 600 | Ni8Fe1 | 10.563 | 15 | −114.70332 | −0.030 | 0.0061 |
| VASP | r2scan+rvv10 | 500 | Ni8Fe1 | 10.563 | 42 | −111.96628 |  | 0.3050 |
| VASP | r2scan+rvv10 (spin) | 500 | Ni8Fe1 | 10.563 | 42 | −114.56387 |  | 0.0197 |
| VASP | r2scan+rvv10 (spin) | 500 | Ni8Fe1 | 10.563 | 42 | −113.48973 |  | 0.0942 |
| VASP | r2scan+rvv10 (spin) | 500 | Ni16Fe2 | 10.563 | 55 | −227.17855 |  | 0.3658 |
| VASP | r2scan+rvv10 (spin) | 500 | Ni8Fe1 | 10.563 | 46 | −114.55233 |  | 0.0215 |
| VASP | r2scan+rvv10 (spin) | 500 | Ni16Fe2 | 10.563 | 27 | −227.86290 |  | 0.1833 |
| VASP | r2scan+rvv10 (spin) | 500 | Ni16Fe2 | 10.563 | 42 | −228.07018 |  | 0.1783 |
| VASP | r2scan+rvv10 (spin) | 600 | Ni8Fe1 | 10.563 | 78 | −114.82458 | −0.845 | 0.0276 |
| VASP | r2scan+rvv10 (spin) | 500 | Fe4O6 | 10.229 | 13 | −111.10627 |  | 0.0813 |
| VASP | r2scan+rvv10 (spin) | 600 | Fe4O6 | 10.246 | 13 | −111.38241 | 0.034 | 0.0098 |
| VASP | r2scan+rvv10 (spin) | 600 | Fe4O6 | 10.246 | 32 | −111.38109 | 0.055 | 0.0086 |
| VASP | r2scan+rvv10 | 500 | Fe4O6 | 10.246 | 16 | −105.29700 |  | 0.7243 |
| VASP | r2scan+rvv10 (spin) | 500 | Fe4O6 | 10.246 | 16 | −111.11360 |  | 0.0332 |
| VASP | r2scan+rvv10 (spin) | 500 | Fe4O6 | 10.246 | 16 | −112.62895 |  | 0.1570 |
| VASP | r2scan+rvv10 (spin) | 500 | Fe4O6 | 10.246 | 16 | −112.04584 |  | 0.2175 |
| VASP | r2scan+rvv10 (spin) | 500 | Fe4O6 | 10.246 | 16 | −111.85829 |  | 0.4305 |
| VASP | r2scan+rvv10 (spin) | 500 | Fe8O12 | 10.246 | 20 | −223.94568 |  | 0.2149 |
| VASP | r2scan+rvv10 (spin) | 500 | Fe8O12 | 10.246 | 20 | −224.32247 |  | 0.3782 |
| VASP | r2scan+rvv10 (spin) | 600 | Fe4O6 | 9.866 | 6 | −113.00784 | 0.116 | 0.0030 |
| VASP | r2scan+rvv10 (spin) | 500 | Fe4Ni2F12 | 11.667 | 9 | −161.25613 |  | 0.1115 |
| VASP | r2scan+rvv10 (spin) | 600 | Fe4Ni2F12 | 11.619 | 9 | −161.52709 | −0.072 | 0.0212 |
| VASP | r2scan+rvv10 (spin) | 600 | Fe4Ni2F12 | 11.619 | 24 | −161.52689 | −0.070 | 0.0224 |
| VASP | r2scan+rvv10 | 500 | Fe4Ni2F12 | 11.619 | 12 | −149.65739 |  | 0.9837 |
| VASP | r2scan+rvv10 (spin) | 500 | Fe4Ni2F12 | 11.619 | 12 | −161.27243 |  | 0.0332 |
| VASP | r2scan+rvv10 (spin) | 500 | Fe4Ni2F12 | 11.619 | 12 | −161.44520 |  | 0.0437 |
| VASP | r2scan+rvv10 (spin) | 500 | Fe4Ni2F12 | 11.619 | 12 | −161.32521 |  | 0.0760 |
| VASP | r2scan+rvv10 (spin) | 500 | Fe4Ni2F12 | 11.619 | 12 | −161.38169 |  | 0.1047 |
| VASP | r2scan+rvv10 (spin) | 500 | Fe4Ni2F12 | 11.619 | 12 | −161.31239 |  | 0.0464 |
| VASP | r2scan+rvv10 (spin) | 600 | Fe4Ni2F12 | 11.619 | 18 | −161.70050 | −0.698 | 0.0530 |
| VASP | r2scan+rvv10 (spin) | 500 | Fe2F6 | 12.283 | 13 | −67.98417 |  | 0.0476 |
| VASP | r2scan+rvv10 (spin) | 600 | Fe2F6 | 11.910 | 10 | −68.11819 | 0.039 | 0.0014 |
| VASP | r2scan+rvv10 | 500 | Fe2F6 | 11.910 | 13 | −63.11580 |  | 0.6663 |
| VASP | r2scan+rvv10 (spin) | 500 | Fe2F6 | 11.910 | 13 | −67.98947 |  | 0.0117 |
| VASP | r2scan+rvv10 (spin) | 500 | Fe2F6 | 11.910 | 13 | −68.33159 |  | 0.1159 |
| VASP | r2scan+rvv10 (spin) | 500 | Fe4F12 | 11.910 | 16 | −136.20678 |  | 0.1328 |
| VASP | r2scan+rvv10 (spin) | 500 | Fe4F12 | 11.910 | 8 | −136.34068 |  | 0.2056 |
| VASP | r2scan+rvv10 (spin) | 500 | Fe4F12 | 11.910 | 16 | −136.43429 |  | 0.1441 |
| VASP | r2scan+rvv10 (spin) | 600 | Fe2F6 | 11.945 | 10 | −68.47522 | 0.005 | 0.0031 |
| VASP | r2scan+rvv10 (spin) | 500 | Fe2O1F3 | 11.515 | 24 | −57.91001 |  | 0.1225 |
| VASP | r2scan+rvv10 (spin) | 600 | Fe2O1F3 | 11.511 | 44 | −58.02919 | 0.066 | 0.0178 |
| VASP | r2scan+rvv10 | 500 | Fe2O1F3 | 11.511 | 64 | −54.30533 |  | 0.7553 |
| VASP | r2scan+rvv10 (spin) | 500 | Fe2O1F3 | 11.511 | 64 | −57.90893 |  | 0.0529 |
| VASP | r2scan+rvv10 (spin) | 500 | Fe2O1F3 | 11.511 | 64 | −58.22937 |  | 0.6934 |
| VASP | r2scan+rvv10 (spin) | 500 | Fe4O2F6 | 11.511 | 33 | −116.08829 |  | 0.7122 |
| VASP | r2scan+rvv10 (spin) | 500 | Fe4O2F6 | 11.511 | 40 | −115.82791 |  | 0.4773 |
| VASP | r2scan+rvv10 (spin) | 500 | Fe4O2F6 | 11.511 | 40 | −116.39030 |  | 0.6617 |
| VASP | r2scan+rvv10 (spin) | 500 | Fe4O2F6 | 11.511 | 52 | −116.37528 |  | 0.7483 |
| VASP | r2scan+rvv10 (spin) | 500 | Fe4O2F6 | 11.511 | 33 | −116.09243 |  | 0.7827 |
| VASP | r2scan+rvv10 (spin) | 600 | Fe2O1F3 | 11.299 | 44 | −58.38088 | 0.112 | 0.0110 |
| VASP | r2scan+rvv10 (spin) | 600 | Fe4O2F6 | 11.338 | 31 | −116.66422 | 0.078 | 0.0342 |
| VASP | r2scan+rvv10 (spin) | 600 | Fe2O1F3 | 11.299 | 193 | −58.37845 | 0.114 | 0.0389 |
| VASP | r2scan+rvv10 (spin) | 500 | Mg4O8 | 9.434 | 8 | −85.56784 |  | 0.1088 |
| VASP | r2scan+rvv10 | 600 | Mg4O8 | 9.289 | 6 | −85.58660 | 0.085 | 0.0065 |
| VASP | r2scan+rvv10 | 600 | Mg4O8 | 9.289 | 22 | −85.58614 | 0.089 | 0.0067 |
| VASP | r2scan+rvv10 (spin) | 500 | Mg1O1 | 9.263 | 16 | −15.89598 |  | 0.0000 |
| VASP | r2scan+rvv10 | 600 | Mg1O1 | 9.173 | 16 | −15.89379 | 0.041 | 0.0000 |
| VASP | r2scan+rvv10 | 600 | Mg1O1 | 9.173 | 47 | −15.89402 | 0.042 | 0.0000 |
| VASP | r2scan+rvv10 (spin) | 500 | Mg12O12 | 9.341 | 7 | −189.66485 |  | 0.0317 |
| VASP | r2scan+rvv10 | 600 | Mg12O12 | 9.227 | 6 | −189.64492 | 0.024 | 0.0032 |
| VASP | r2scan+rvv10 | 600 | Mg12O12 | 9.227 | 14 | −189.64770 | 0.016 | 0.0028 |
| VASP | r2scan+rvv10 (spin) | 500 | Mg8O8 | 9.372 | 8 | −126.07959 |  | 0.0653 |
| VASP | r2scan+rvv10 | 600 | Mg8O8 | 9.251 | 8 | −126.07333 | 0.035 | 0.0068 |
| VASP | r2scan+rvv10 | 600 | Mg8O8 | 9.251 | 21 | −126.07379 | 0.041 | 0.0067 |
| VASP | r2scan+rvv10 (spin) | 500 | Mg2F4 | 10.788 | 20 | −42.61829 |  | 0.0567 |
| VASP | r2scan+rvv10 | 600 | Mg2F4 | 10.663 | 16 | −42.62235 | −0.072 | 0.0026 |
| VASP | r2scan+rvv10 | 600 | Mg2F4 | 10.663 | 63 | −42.62247 | −0.071 | 0.0030 |
| VASP | r2scan+rvv10 (spin) | 500 | Ni5Fe1 | 10.700 | 22 | −77.44446 |  | 0.0518 |
| VASP | r2scan+rvv10 (spin) | 600 | Ni5Fe1 | 10.602 | 33 | −77.65836 | 0.088 | 0.0012 |
| VASP | r2scan+rvv10 | 500 | Ni5Fe1 | 10.602 | 80 | −75.27886 |  | 0.4696 |
| VASP | r2scan+rvv10 (spin) | 500 | Ni5Fe1 | 10.602 | 80 | −77.45276 |  | 0.0361 |
| VASP | r2scan+rvv10 (spin) | 500 | Ni5Fe1 | 10.602 | 80 | −77.45276 |  | 0.0378 |
| VASP | r2scan+rvv10 (spin) | 500 | Ni10Fe2 | 10.602 | 50 | −153.69063 |  | 0.1522 |
| VASP | r2scan+rvv10 (spin) | 500 | Ni5Fe1 | 10.602 | 90 | −77.45833 |  | 0.0378 |
| VASP | r2scan+rvv10 (spin) | 500 | Ni10Fe2 | 10.602 | 80 | −153.60515 |  | 0.3110 |
| VASP | r2scan+rvv10 (spin) | 500 | Ni5Fe1 | 10.602 | 100 | −77.45280 |  | 0.0464 |
| VASP | r2scan+rvv10 (spin) | 500 | Ni10Fe2 | 10.602 | 54 | −154.22811 |  | 0.2340 |
| VASP | r2scan+rvv10 (spin) | 500 | Ni5Fe1 | 10.602 | 84 | −77.46094 |  | 0.0470 |
| VASP | r2scan+rvv10 (spin) | 500 | Ni10Fe2 | 10.602 | 63 | −153.40527 |  | 0.2068 |
| VASP | r2scan+rvv10 (spin) | 500 | Ni10Fe2 | 10.602 | 40 | −153.57566 |  | 0.1407 |
| VASP | r2scan+rvv10 (spin) | 600 | Ni5Fe1 | 10.602 | 136 | −77.66420 | −0.265 | 0.0310 |
| VASP | r2scan+rvv10 (spin) | 500 | Fe2O2F2 | 11.070 | 20 | −59.67474 |  | 0.0543 |
| VASP | r2scan+rvv10 (spin) | 600 | Fe2O2F2 | 11.113 | 20 | −59.81402 | −0.052 | 0.0076 |
| VASP | r2scan+rvv10 (spin) | 600 | Fe2O2F2 | 11.113 | 84 | −59.81420 | −0.015 | 0.0089 |
| VASP | r2scan+rvv10 | 500 | Fe2O2F2 | 11.113 | 35 | −56.59171 |  | 0.9408 |
| VASP | r2scan+rvv10 (spin) | 500 | Fe2O2F2 | 11.113 | 35 | −59.67854 |  | 0.0073 |
| VASP | r2scan+rvv10 (spin) | 500 | Fe2O2F2 | 11.113 | 35 | −60.29819 |  | 0.7058 |
| VASP | r2scan+rvv10 (spin) | 500 | Fe4O4F4 | 11.113 | 26 | −120.42306 |  | 0.6854 |
| VASP | r2scan+rvv10 (spin) | 500 | Fe4O4F4 | 11.113 | 22 | −120.48880 |  | 0.7741 |
| VASP | r2scan+rvv10 (spin) | 500 | Fe4O4F4 | 11.113 | 26 | −120.40102 |  | 0.7083 |
| VASP | r2scan+rvv10 (spin) | 500 | Fe4O4F4 | 11.113 | 22 | −119.51882 |  | 0.0746 |
| VASP | r2scan+rvv10 (spin) | 500 | Fe4O4F4 | 11.113 | 26 | −120.40397 |  | 0.7172 |
| VASP | r2scan+rvv10 (spin) | 500 | Fe4O4F4 | 11.113 | 24 | −120.39133 |  | 0.7767 |
| VASP | r2scan+rvv10 (spin) | 600 | Fe2O2F2 | 10.780 | 16 | −60.51371 | 0.126 | 0.0060 |
| VASP | r2scan+rvv10 (spin) | 600 | Fe4O4F4 | 10.823 | 10 | −120.92259 | 0.027 | 0.0094 |
| VASP | r2scan+rvv10 (spin) | 500 | Mg2Ni2F8 | 10.934 | 9 | −92.20992 |  | 0.0523 |
| VASP | r2scan+rvv10 (spin) | 600 | Mg2Ni2F8 | 10.806 | 6 | −92.23269 | 0.030 | 0.0143 |
| VASP | r2scan+rvv10 | 500 | Mg2Ni2F8 | 10.806 | 9 | −88.40470 |  | 1.1481 |
| VASP | r2scan+rvv10 (spin) | 500 | Mg2Ni2F8 | 10.806 | 9 | −92.21765 |  | 0.1251 |
| VASP | r2scan+rvv10 (spin) | 500 | Mg2Ni2F8 | 10.806 | 9 | −92.24028 |  | 0.2375 |
| VASP | r2scan+rvv10 (spin) | 500 | Mg4Ni4F16 | 10.806 | 9 | −184.40958 |  | 0.0883 |
| VASP | r2scan+rvv10 (spin) | 600 | Mg2Ni2F8 | 10.806 | 27 | −92.25454 | −0.053 | 0.1279 |
| VASP | r2scan+rvv10 (spin) | 500 | Fe6O8 | 10.750 | 4 | −159.30087 |  | 0.0316 |
| VASP | r2scan+rvv10 (spin) | 600 | Fe6O8 | 10.683 | 8 | −159.68686 | −0.017 | 0.0126 |
| VASP | r2scan+rvv10 | 500 | Fe6O8 | 10.683 | 10 | −150.12864 |  | 0.5135 |
| VASP | r2scan+rvv10 (spin) | 500 | Fe6O8 | 10.683 | 10 | −159.29549 |  | 0.0145 |
| VASP | r2scan+rvv10 (spin) | 500 | Fe6O8 | 10.683 | 18 | −159.90998 |  | 0.4772 |
| VASP | r2scan+rvv10 (spin) | 500 | Fe6O8 | 10.683 | 10 | −160.63379 |  | 0.5348 |
| VASP | r2scan+rvv10 (spin) | 600 | Fe6O8 | 10.318 | 8 | −161.19069 | 0.045 | 0.0043 |
| VASP | r2scan+rvv10 (spin) | 600 | Fe6O8 | 10.318 | 20 | −161.19219 | −0.091 | 0.0314 |
| VASP | r2scan+rvv10 (spin) | 500 | Mg4Ni2F12 | 10.898 | 9 | −134.82943 |  | 0.0642 |
| VASP | r2scan+rvv10 (spin) | 600 | Mg4Ni2F12 | 10.764 | 6 | −134.84765 | 0.003 | 0.0043 |
| VASP | r2scan+rvv10 | 500 | Mg4Ni2F12 | 10.764 | 9 | −130.33183 |  | 0.0691 |
| VASP | r2scan+rvv10 (spin) | 500 | Mg4Ni2F12 | 10.764 | 9 | −134.83658 |  | 0.0207 |
| VASP | r2scan+rvv10 (spin) | 500 | Mg4Ni2F12 | 10.764 | 9 | −134.83618 |  | 0.0210 |
| VASP | r2scan+rvv10 (spin) | 500 | Mg8Ni4F24 | 10.764 | 9 | −269.70351 |  | 0.0097 |
| VASP | r2scan+rvv10 (spin) | 600 | Mg4Ni2F12 | 10.764 | 18 | −134.84730 | −0.006 | 0.0054 |
